# A comparison of methods: Mn2Si3S9O

The nominal charges in Mn2Si3S9O are Mn +4, Si +4, S -2 and O -2.

VASP's OUTCAR for polymorph F1, relaxed in r2SCAN+D3(BJ)
  FREE ENERGIE OF THE ION-ELECTRON SYSTEM (eV)
  ---------------------------------------------------
  free  energy   TOTEN  =      -152.69684898 eV
  energy  without entropy=     -152.69684898  energy(sigma->0) =     -152.69684898
 Edisp (eV)   -1.79617
  in kB      -1.94888    -1.87508    -1.90658     0.00110     0.02545     0.02326
  external pressure =       -1.91 kB  Pullay stress =        0.00 kB
 VOLUME and BASIS-vectors are now :
 -----------------------------------------------------------------------------
  energy-cutoff  :      600.00
  volume of cell :      340.40
      direct lattice vectors                 reciprocal lattice vectors
     6.762704723  0.001809320 -0.001068652     0.147859763  0.058610306  0.035523753
    -2.582996936  6.518018360 -0.002863797    -0.000034089  0.153426703  0.044038282
    -0.976661844 -2.216895807  7.722774410     0.000020448  0.000065005  0.129508390
  length of vectors
     6.762705050  7.011165717  8.093808743     0.162971207  0.159621817  0.129508408

VASP's OUTCAR for polymorph F1, relaxed in r2SCAN+D4
  FREE ENERGIE OF THE ION-ELECTRON SYSTEM (eV)
  ---------------------------------------------------
  free  energy   TOTEN  =      -152.44550333 eV
  energy  without entropy=     -152.44550333  energy(sigma->0) =     -152.44550333
  Edisp (eV):   -1.52817
  in kB      -1.88844    -1.92472    -1.89519     0.07289     0.00036     0.00069
  external pressure =       -1.90 kB  Pullay stress =        0.00 kB
 VOLUME and BASIS-vectors are now :
 -----------------------------------------------------------------------------
  energy-cutoff  :      600.00
  volume of cell :      343.73
      direct lattice vectors                 reciprocal lattice vectors
     6.793964458 -0.013546610 -0.012912509     0.147374148  0.058678442  0.035611110
    -2.609741967  6.546195144  0.013702738     0.000387737  0.152823637  0.043680708
    -0.989646659 -2.208011526  7.733850759     0.000245370 -0.000172801  0.129283757
  length of vectors
     6.793990234  7.047241429  8.103527810     0.162574445  0.158944073  0.129284105

VASP's OUTCAR for polymorph F1, relaxed in r2SCAN+rVV10
  FREE ENERGIE OF THE ION-ELECTRON SYSTEM (eV)
  ---------------------------------------------------
  free  energy   TOTEN  =      -147.94684696 eV
  energy  without entropy=     -147.94684696  energy(sigma->0) =     -147.94684696
  in kB      -1.91540    -1.93492    -1.88698     0.03592     0.05996     0.00237
  external pressure =       -1.91 kB  Pullay stress =        0.00 kB
 VOLUME and BASIS-vectors are now :
 -----------------------------------------------------------------------------
  energy-cutoff  :      600.00
  volume of cell :      340.94
      direct lattice vectors                 reciprocal lattice vectors
     6.770505198  0.017878376  0.017720840     0.147449918  0.059009908  0.035808973
    -2.604931392  6.517432286 -0.013855745    -0.000519537  0.153320152  0.043813500
    -0.990357698 -2.208900709  7.718042821    -0.000339482  0.000139758  0.129562964
  length of vectors
     6.770551993  7.018745126  8.088772200     0.162806419  0.159458339  0.129563484

VASP's OUTCAR for polymorph F3, relaxed in r2SCAN+D3(BJ)
  FREE ENERGIE OF THE ION-ELECTRON SYSTEM (eV)
  ---------------------------------------------------
  free  energy   TOTEN  =      -610.22338085 eV
  energy  without entropy=     -610.22338085  energy(sigma->0) =     -610.22338085
 Edisp (eV)   -7.14921
  in kB      -1.60663    -1.65276    -1.46628     0.08971     0.11382     0.05041
  external pressure =       -1.58 kB  Pullay stress =        0.00 kB
 VOLUME and BASIS-vectors are now :
 -----------------------------------------------------------------------------
  energy-cutoff  :      600.00
  volume of cell :     1370.78
      direct lattice vectors                 reciprocal lattice vectors
     9.618190019  0.000876418  0.003008240     0.103980702 -0.015080569 -0.030892306
     1.673344359 11.536998779  0.000356477    -0.000002257  0.086678540 -0.018035367
     4.043356277  2.570753570 12.354616459    -0.000025318  0.000001171  0.080949446
  length of vectors
     9.618190530 11.657719429 13.251190579     0.109515955  0.088534986  0.080949450

VASP's OUTCAR for polymorph F3, relaxed in r2SCAN+D4
  FREE ENERGIE OF THE ION-ELECTRON SYSTEM (eV)
  ---------------------------------------------------
  free  energy   TOTEN  =      -609.22672358 eV
  energy  without entropy=     -609.22672358  energy(sigma->0) =     -609.22672358
  Edisp (eV):   -6.08780
  in kB      -1.30121    -1.36227    -1.10388     0.01504     0.15779     0.09094
  external pressure =       -1.26 kB  Pullay stress =        0.00 kB
 VOLUME and BASIS-vectors are now :
 -----------------------------------------------------------------------------
  energy-cutoff  :      600.00
  volume of cell :     1383.82
      direct lattice vectors                 reciprocal lattice vectors
     9.676923288 -0.016784336  0.003884451     0.103325294 -0.014822445 -0.030823753
     1.662366083 11.552043810  0.017354619     0.000157429  0.086569349 -0.018128742
     4.064425441  2.585398863 12.381231576    -0.000032638 -0.000116693  0.080802491
  length of vectors
     9.676938623 11.671053010 13.285282714     0.108838987  0.088447319  0.080802582

VASP's OUTCAR for polymorph F3, relaxed in r2SCAN+rVV10
  FREE ENERGIE OF THE ION-ELECTRON SYSTEM (eV)
  ---------------------------------------------------
  free  energy   TOTEN  =      -591.20949167 eV
  energy  without entropy=     -591.20949167  energy(sigma->0) =     -591.20949167
  in kB      -2.35026    -2.29146    -2.07025     0.14753     0.08693     0.04364
  external pressure =       -2.24 kB  Pullay stress =        0.00 kB
 VOLUME and BASIS-vectors are now :
 -----------------------------------------------------------------------------
  energy-cutoff  :      600.00
  volume of cell :     1374.87
      direct lattice vectors                 reciprocal lattice vectors
     9.628011158 -0.010569454 -0.017053167     0.103792007 -0.015190367 -0.031011364
     1.686663635 11.550258353 -0.012590955     0.000062958  0.086549228 -0.018097269
     4.068111171  2.579798572 12.351902203     0.000143361  0.000067252  0.080897928
  length of vectors
     9.628032062 11.672765772 13.257992955     0.109385706  0.088421061  0.080898083

VASP's OUTCAR for polymorph F2, relaxed in r2SCAN+D3(BJ)
  FREE ENERGIE OF THE ION-ELECTRON SYSTEM (eV)
  ---------------------------------------------------
  free  energy   TOTEN  =      -305.10874758 eV
  energy  without entropy=     -305.10874758  energy(sigma->0) =     -305.10874758
 Edisp (eV)   -3.62775
  in kB      -2.56120    -1.76335    -2.42635     0.22350    -0.20903     0.01981
  external pressure =       -2.25 kB  Pullay stress =        0.00 kB
 VOLUME and BASIS-vectors are now :
 -----------------------------------------------------------------------------
  energy-cutoff  :      600.00
  volume of cell :      675.35
      direct lattice vectors                 reciprocal lattice vectors
     6.968186232 -0.008364150 -0.006012087     0.143457150 -0.046658579  0.004391013
     2.873235585  8.833891561 -0.002132005     0.000114560  0.113157184 -0.024648761
     0.441136693  2.388388995 10.966632771     0.000078668 -0.000003580  0.091183307
  length of vectors
     6.968193846  9.289409421 11.232365641     0.150918051  0.115810720  0.091183341

VASP's OUTCAR for polymorph F2, relaxed in r2SCAN+D4
  FREE ENERGIE OF THE ION-ELECTRON SYSTEM (eV)
  ---------------------------------------------------
  free  energy   TOTEN  =      -304.59673253 eV
  energy  without entropy=     -304.59673253  energy(sigma->0) =     -304.59673253
  Edisp (eV):   -3.07890
  in kB      -2.72617    -1.98616    -2.55858     0.13687    -0.24959    -0.03590
  external pressure =       -2.42 kB  Pullay stress =        0.00 kB
 VOLUME and BASIS-vectors are now :
 -----------------------------------------------------------------------------
  energy-cutoff  :      600.00
  volume of cell :      683.11
      direct lattice vectors                 reciprocal lattice vectors
     7.010392987  0.005077897  0.017311723     0.142669560 -0.046819971  0.003931726
     2.907759456  8.861621376  0.013249233    -0.000020898  0.112889879 -0.024650495
     0.485202495  2.402360351 11.001483960    -0.000224477 -0.000062280  0.090920328
  length of vectors
     7.010416201  9.326498486 11.271175894     0.150207095  0.115549869  0.090920627

VASP's OUTCAR for polymorph F2, relaxed in r2SCAN+rVV10
  FREE ENERGIE OF THE ION-ELECTRON SYSTEM (eV)
  ---------------------------------------------------
  free  energy   TOTEN  =      -295.61333097 eV
  energy  without entropy=     -295.61333097  energy(sigma->0) =     -295.61333097
  in kB      -2.73000    -1.81034    -2.56728     0.07069    -0.13155    -0.11485
  external pressure =       -2.37 kB  Pullay stress =        0.00 kB
 VOLUME and BASIS-vectors are now :
 -----------------------------------------------------------------------------
  energy-cutoff  :      600.00
  volume of cell :      677.47
      direct lattice vectors                 reciprocal lattice vectors
     6.974237800 -0.016705485  0.009982772     0.143265628 -0.047111593  0.004449472
     2.907544674  8.842497788  0.007404429     0.000305879  0.113010223 -0.024580369
     0.443866879  2.386642427 10.978303764    -0.000130480 -0.000033381  0.091101286
  length of vectors
     6.974264952  9.308256442 11.243497383     0.150878561  0.115652923  0.091101385

VASP's OUTCAR for polymorph F3-2, relaxed in r2SCAN+D3(BJ)
  FREE ENERGIE OF THE ION-ELECTRON SYSTEM (eV)
  ---------------------------------------------------
  free  energy   TOTEN  =      -609.89498089 eV
  energy  without entropy=     -609.89498089  energy(sigma->0) =     -609.89498089
 Edisp (eV)   -7.09639
  in kB      -1.47339    -1.83089    -1.60813     0.05509     0.10021    -0.02545
  external pressure =       -1.64 kB  Pullay stress =        0.00 kB
 VOLUME and BASIS-vectors are now :
 -----------------------------------------------------------------------------
  energy-cutoff  :      600.00
  volume of cell :     1379.17
      direct lattice vectors                 reciprocal lattice vectors
     9.801938026 -0.005884563  0.004122254     0.102025792 -0.013922975 -0.032123895
     1.561672951 11.440729755  0.001305249     0.000059667  0.087400819 -0.017111452
     4.200803556  2.405120868 12.299376317    -0.000034201 -0.000004609  0.081317518
  length of vectors
     9.801940659 11.546823002 13.217640284     0.107865917  0.089060140  0.081317526

VASP's OUTCAR for polymorph F3-2, relaxed in r2SCAN+D4
  FREE ENERGIE OF THE ION-ELECTRON SYSTEM (eV)
  ---------------------------------------------------
  free  energy   TOTEN  =      -608.90227635 eV
  energy  without entropy=     -608.90227635  energy(sigma->0) =     -608.90227635
  Edisp (eV):   -6.04597
  in kB      -1.13413    -1.47043    -1.30790     0.02969     0.07943    -0.01903
  external pressure =       -1.30 kB  Pullay stress =        0.00 kB
 VOLUME and BASIS-vectors are now :
 -----------------------------------------------------------------------------
  energy-cutoff  :      600.00
  volume of cell :     1391.25
      direct lattice vectors                 reciprocal lattice vectors
     9.853928436 -0.019851336  0.001467497     0.101459513 -0.013711563 -0.032008896
     1.553678493 11.454049529  0.018199500     0.000178451  0.087308503 -0.017207812
     4.216301089  2.421023299 12.327443040    -0.000012342 -0.000127265  0.081149038
  length of vectors
     9.853948541 11.558957509 13.251581060     0.107268864  0.088988288  0.081149139

VASP's OUTCAR for polymorph F3-2, relaxed in r2SCAN+rVV10
  FREE ENERGIE OF THE ION-ELECTRON SYSTEM (eV)
  ---------------------------------------------------
  free  energy   TOTEN  =      -590.88786040 eV
  energy  without entropy=     -590.88786040  energy(sigma->0) =     -590.88786040
  in kB      -2.05606    -2.13598    -1.93917     0.04218     0.14087    -0.10206
  external pressure =       -2.04 kB  Pullay stress =        0.00 kB
 VOLUME and BASIS-vectors are now :
 -----------------------------------------------------------------------------
  energy-cutoff  :      600.00
  volume of cell :     1381.91
      direct lattice vectors                 reciprocal lattice vectors
     9.804706515  0.014260648  0.014539640     0.102059311 -0.013892959 -0.031876449
     1.552367551 11.454858591 -0.022220686    -0.000101319  0.087279409 -0.017280799
     4.176475938  2.441699319 12.307701695    -0.000120750  0.000173989  0.081256396
  length of vectors
     9.804727667 11.559590136 13.224385348     0.107820338  0.088973769  0.081256672

VASP's OUTCAR for polymorph S473, relaxed in r2SCAN+D3(BJ)
  FREE ENERGIE OF THE ION-ELECTRON SYSTEM (eV)
  ---------------------------------------------------
  free  energy   TOTEN  =      -152.89854442 eV
  energy  without entropy=     -152.89853547  energy(sigma->0) =     -152.89853995
 Edisp (eV)   -1.99638
  in kB      -1.92217    -3.68717    -1.21879     0.00000    -0.00000    -0.10371
  external pressure =       -2.28 kB  Pullay stress =        0.00 kB
 VOLUME and BASIS-vectors are now :
 -----------------------------------------------------------------------------
  energy-cutoff  :      600.00
  volume of cell :      309.37
      direct lattice vectors                 reciprocal lattice vectors
     0.000000000  3.352712319  0.000000000     0.034204481  0.298265972  0.004053701
    -0.748115054  0.000000000  6.312475495     0.000318193 -0.000000000  0.158454167
    14.621447357 -1.676356160 -0.029361479     0.068408963 -0.000000000  0.008107402
  length of vectors
     3.352712319  6.356651871 14.717260440     0.300248180  0.158454486  0.068887707

VASP's OUTCAR for polymorph S473, relaxed in r2SCAN+D4
  FREE ENERGIE OF THE ION-ELECTRON SYSTEM (eV)
  ---------------------------------------------------
  free  energy   TOTEN  =      -152.60354656 eV
  energy  without entropy=     -152.60353926  energy(sigma->0) =     -152.60354291
  Edisp (eV):   -1.67827
  in kB      -2.35464    -4.09489    -1.76590     0.00000    -0.00000    -0.07794
  external pressure =       -2.74 kB  Pullay stress =        0.00 kB
 VOLUME and BASIS-vectors are now :
 -----------------------------------------------------------------------------
  energy-cutoff  :      600.00
  volume of cell :      313.18
      direct lattice vectors                 reciprocal lattice vectors
     0.000000000  3.357092416  0.000000000     0.034152060  0.297876816  0.004055408
    -0.756647301  0.000000000  6.372000488     0.000495730 -0.000000000  0.156995451
    14.645896964 -1.678546208 -0.046245972     0.068304119 -0.000000000  0.008110817
  length of vectors
     3.357092416  6.416767517 14.741843641     0.299855644  0.156996234  0.068783996

VASP's OUTCAR for polymorph S473, relaxed in r2SCAN+rVV10
  FREE ENERGIE OF THE ION-ELECTRON SYSTEM (eV)
  ---------------------------------------------------
  free  energy   TOTEN  =      -148.15828212 eV
  energy  without entropy=     -148.15822662  energy(sigma->0) =     -148.15825437
  in kB      -2.20976    -3.73732    -1.66930     0.00000    -0.00000    -0.08799
  external pressure =       -2.54 kB  Pullay stress =        0.00 kB
 VOLUME and BASIS-vectors are now :
 -----------------------------------------------------------------------------
  energy-cutoff  :      600.00
  volume of cell :      310.70
      direct lattice vectors                 reciprocal lattice vectors
     0.000000000  3.356658229  0.000000000     0.034211824  0.297915347  0.003668717
    -0.679178638  0.000000000  6.333533390     0.001414080 -0.000000000  0.158041389
    14.628866639 -1.678329114 -0.130892222     0.068423647 -0.000000000  0.007337433
  length of vectors
     3.356658229  6.369845275 14.725408671     0.299895752  0.158047715  0.068815939

VASP's OUTCAR for Mn2SiS4, relaxed in r2SCAN+D3(BJ)
  FREE ENERGIE OF THE ION-ELECTRON SYSTEM (eV)
  ---------------------------------------------------
  free  energy   TOTEN  =      -326.09536989 eV
  energy  without entropy=     -326.09536989  energy(sigma->0) =     -326.09536989
 Edisp (eV)   -4.52002
  in kB      -4.78223    -7.14793    -3.18392     0.00000     0.00000     0.00000
  external pressure =       -5.04 kB  Pullay stress =        0.00 kB
 VOLUME and BASIS-vectors are now :
 -----------------------------------------------------------------------------
  energy-cutoff  :      600.00
  volume of cell :      549.26
      direct lattice vectors                 reciprocal lattice vectors
     0.000000000  0.000000000 -5.897506675     0.000000000  0.000000000 -0.169563182
     0.000000000 -7.399022607  0.000000000     0.000000000 -0.135152986  0.000000000
   -12.587450663  0.000000000  0.000000000    -0.079444204  0.000000000  0.000000000
  length of vectors
     5.897506675  7.399022607 12.587450663     0.169563182  0.135152986  0.079444204

VASP's OUTCAR for Mn2SiS4, relaxed in r2SCAN+D4
  FREE ENERGIE OF THE ION-ELECTRON SYSTEM (eV)
  ---------------------------------------------------
  free  energy   TOTEN  =      -325.21475429 eV
  energy  without entropy=     -325.21475429  energy(sigma->0) =     -325.21475429
  Edisp (eV):   -3.61693
  in kB      -4.78474    -7.12500    -3.27755     0.00000    -0.00000     0.00000
  external pressure =       -5.06 kB  Pullay stress =        0.00 kB
 VOLUME and BASIS-vectors are now :
 -----------------------------------------------------------------------------
  energy-cutoff  :      600.00
  volume of cell :      552.62
      direct lattice vectors                 reciprocal lattice vectors
     0.000000000  0.000000000 -5.906147366    -0.000000000 -0.000000000 -0.169315112
     0.000000000 -7.415781656  0.000000000    -0.000000000 -0.134847552 -0.000000000
   -12.617215820  0.000000000  0.000000000    -0.079256788 -0.000000000 -0.000000000
  length of vectors
     5.906147366  7.415781656 12.617215820     0.169315112  0.134847552  0.079256788

VASP's OUTCAR for Mn2SiS4, relaxed in r2SCAN+rVV10
  FREE ENERGIE OF THE ION-ELECTRON SYSTEM (eV)
  ---------------------------------------------------
  free  energy   TOTEN  =      -315.42924959 eV
  energy  without entropy=     -315.42924959  energy(sigma->0) =     -315.42924959
  in kB      -4.88480    -7.47552    -2.52410     0.00000    -0.00000     0.00000
  external pressure =       -4.96 kB  Pullay stress =        0.00 kB
 VOLUME and BASIS-vectors are now :
 -----------------------------------------------------------------------------
  energy-cutoff  :      600.00
  volume of cell :      552.52
      direct lattice vectors                 reciprocal lattice vectors
     0.000000000  0.000000000 -5.906327696    -0.000000000 -0.000000000 -0.169309942
     0.000000000 -7.416648952  0.000000000    -0.000000000 -0.134831783 -0.000000000
   -12.613201939  0.000000000  0.000000000    -0.079282010 -0.000000000 -0.000000000
  length of vectors
     5.906327696  7.416648952 12.613201939     0.169309942  0.134831783  0.079282010

VASP's OUTCAR for SiO2, relaxed in r2SCAN+D3(BJ)
  FREE ENERGIE OF THE ION-ELECTRON SYSTEM (eV)
  ---------------------------------------------------
  free  energy   TOTEN  =       -90.21627267 eV
  energy  without entropy=      -90.21627267  energy(sigma->0) =      -90.21627267
 Edisp (eV)   -0.64132
  in kB      -2.05364    -2.05364    -1.99264     0.00000     0.00000     0.00000
  external pressure =       -2.03 kB  Pullay stress =        0.00 kB
 VOLUME and BASIS-vectors are now :
 -----------------------------------------------------------------------------
  energy-cutoff  :      600.00
  volume of cell :      110.76
      direct lattice vectors                 reciprocal lattice vectors
     4.875227157  0.000000000  0.000000000     0.205118647  0.118425306  0.000000000
    -2.437613578  4.222070567  0.000000000     0.000000000  0.236850613  0.000000000
     0.000000000  0.000000000  5.381065544     0.000000000  0.000000000  0.185836800
  length of vectors
     4.875227157  4.875227157  5.381065544     0.236850613  0.236850613  0.185836800

VASP's OUTCAR for SiO2, relaxed in r2SCAN+D4
  FREE ENERGIE OF THE ION-ELECTRON SYSTEM (eV)
  ---------------------------------------------------
  free  energy   TOTEN  =       -90.22586541 eV
  energy  without entropy=      -90.22586541  energy(sigma->0) =      -90.22586541
  Edisp (eV):   -0.64898
  in kB      -2.06924    -2.06924    -2.00635     0.00000     0.00000     0.00000
  external pressure =       -2.05 kB  Pullay stress =        0.00 kB
 VOLUME and BASIS-vectors are now :
 -----------------------------------------------------------------------------
  energy-cutoff  :      600.00
  volume of cell :      111.12
      direct lattice vectors                 reciprocal lattice vectors
     4.881039067  0.000000000  0.000000000     0.204874410  0.118284296  0.000000000
    -2.440519533  4.227103829  0.000000000     0.000000000  0.236568592  0.000000000
     0.000000000  0.000000000  5.385783084     0.000000000  0.000000000  0.185674021
  length of vectors
     4.881039067  4.881039067  5.385783084     0.236568592  0.236568592  0.185674021

VASP's OUTCAR for SiO2, relaxed in r2SCAN+rVV10
  FREE ENERGIE OF THE ION-ELECTRON SYSTEM (eV)
  ---------------------------------------------------
  free  energy   TOTEN  =       -88.09428159 eV
  energy  without entropy=      -88.09428159  energy(sigma->0) =      -88.09428159
  in kB      -2.01777    -2.01777    -1.94455    -0.00000    -0.00000     0.00000
  external pressure =       -1.99 kB  Pullay stress =        0.00 kB
 VOLUME and BASIS-vectors are now :
 -----------------------------------------------------------------------------
  energy-cutoff  :      600.00
  volume of cell :      110.12
      direct lattice vectors                 reciprocal lattice vectors
     4.864346086 -0.000000000  0.000000000     0.205577478  0.118690212 -0.000000000
    -2.432173043  4.212647283  0.000000000     0.000000000  0.237380424 -0.000000000
     0.000000000  0.000000000  5.374063077    -0.000000000 -0.000000000  0.186078947
  length of vectors
     4.864346086  4.864346086  5.374063077     0.237380424  0.237380424  0.186078947

VASP's OUTCAR for SiS2, relaxed in r2SCAN+D3(BJ)
  FREE ENERGIE OF THE ION-ELECTRON SYSTEM (eV)
  ---------------------------------------------------
  free  energy   TOTEN  =      -109.63172160 eV
  energy  without entropy=     -109.63172160  energy(sigma->0) =     -109.63172160
 Edisp (eV)   -1.50439
  in kB      -0.00768    -0.39609     0.05647     0.00000     0.00000    -0.02263
  external pressure =       -0.12 kB  Pullay stress =        0.00 kB
 VOLUME and BASIS-vectors are now :
 -----------------------------------------------------------------------------
  energy-cutoff  :      600.00
  volume of cell :      273.77
      direct lattice vectors                 reciprocal lattice vectors
    -1.378992493 -0.000000000  5.665339791    -0.000213994  0.000000000  0.176459831
     6.169535810  0.000000000  0.007481848     0.162038917 -0.000000000  0.039441668
     0.000000000  7.830174447  0.000000000    -0.000000000  0.127711076  0.000000000
  length of vectors
     5.830754260  6.169540347  7.830174447     0.176459961  0.166770069  0.127711076

VASP's OUTCAR for SiS2, relaxed in r2SCAN+D4
  FREE ENERGIE OF THE ION-ELECTRON SYSTEM (eV)
  ---------------------------------------------------
  free  energy   TOTEN  =      -109.43402395 eV
  energy  without entropy=     -109.43402395  energy(sigma->0) =     -109.43402395
  Edisp (eV):   -1.29023
  in kB      -0.14927    -0.40188    -0.01208     0.00000     0.00000    -0.03790
  external pressure =       -0.19 kB  Pullay stress =        0.00 kB
 VOLUME and BASIS-vectors are now :
 -----------------------------------------------------------------------------
  energy-cutoff  :      600.00
  volume of cell :      277.02
      direct lattice vectors                 reciprocal lattice vectors
    -1.381332366  0.000000000  5.673025324    -0.000407915  0.000000000  0.176173466
     6.208117788  0.000000000  0.014374365     0.160988655  0.000000000  0.039199339
     0.000000000  7.861286746  0.000000000     0.000000000  0.127205639  0.000000000
  length of vectors
     5.838775165  6.208134429  7.861286746     0.176173938  0.165692291  0.127205639

VASP's OUTCAR for SiS2, relaxed in r2SCAN+rVV10
  FREE ENERGIE OF THE ION-ELECTRON SYSTEM (eV)
  ---------------------------------------------------
  free  energy   TOTEN  =      -106.44895209 eV
  energy  without entropy=     -106.44895209  energy(sigma->0) =     -106.44895209
  in kB      -0.24564    -0.53491    -0.05534     0.00000     0.00000     0.06068
  external pressure =       -0.28 kB  Pullay stress =        0.00 kB
 VOLUME and BASIS-vectors are now :
 -----------------------------------------------------------------------------
  energy-cutoff  :      600.00
  volume of cell :      274.23
      direct lattice vectors                 reciprocal lattice vectors
    -1.412192073  0.000000000  5.661198020    -0.000787436 -0.000000000  0.176444630
     6.174162948 -0.000000000  0.027554032     0.161785168  0.000000000  0.040357488
    -0.000000000  7.836853197  0.000000000     0.000000000  0.127602237  0.000000000
  length of vectors
     5.834676467  6.174224432  7.836853197     0.176446387  0.166742818  0.127602237

VASP's OUTCAR for S (Fddd), relaxed in r2SCAN+D3(BJ)
  FREE ENERGIE OF THE ION-ELECTRON SYSTEM (eV)
  ---------------------------------------------------
  free  energy   TOTEN  =      -259.44412982 eV
  energy  without entropy=     -259.44412982  energy(sigma->0) =     -259.44412982
 Edisp (eV)   -3.59788
  in kB      -0.49614    -0.28236    -0.82043     0.00000     0.00000    -0.00000
  external pressure =       -0.53 kB  Pullay stress =        0.00 kB
 VOLUME and BASIS-vectors are now :
 -----------------------------------------------------------------------------
  energy-cutoff  :      600.00
  volume of cell :      813.30
      direct lattice vectors                 reciprocal lattice vectors
     5.206944707  6.343064105 -0.000000000     0.096025602  0.078826257  0.040609788
    -5.206944707  6.343064105 -0.000000000    -0.096025602  0.078826257 -0.040609788
    -5.206944707 -0.000000000 12.312302667    -0.000000000  0.000000000  0.081219576
  length of vectors
     8.206505677  8.206505677 13.368061570     0.130704437  0.130704437  0.081219576

VASP's OUTCAR for S (Fddd), relaxed in r2SCAN+D4
  FREE ENERGIE OF THE ION-ELECTRON SYSTEM (eV)
  ---------------------------------------------------
  free  energy   TOTEN  =      -259.07161311 eV
  energy  without entropy=     -259.07161311  energy(sigma->0) =     -259.07161311
  Edisp (eV):   -3.18804
  in kB      -0.37809    -0.25766    -0.76995     0.00000     0.00000    -0.00000
  external pressure =       -0.47 kB  Pullay stress =        0.00 kB
 VOLUME and BASIS-vectors are now :
 -----------------------------------------------------------------------------
  energy-cutoff  :      600.00
  volume of cell :      822.79
      direct lattice vectors                 reciprocal lattice vectors
     5.232189719  6.370889450 -0.000000000     0.095562284  0.078481977  0.040513051
    -5.232189719  6.370889450 -0.000000000    -0.095562284  0.078481977 -0.040513051
    -5.232189719 -0.000000000 12.341702048    -0.000000000  0.000000000  0.081026101
  length of vectors
     8.244030668  8.244030668 13.404977385     0.130126393  0.130126393  0.081026101

VASP's OUTCAR for S (Fddd), relaxed in r2SCAN+rVV10
  FREE ENERGIE OF THE ION-ELECTRON SYSTEM (eV)
  ---------------------------------------------------
  free  energy   TOTEN  =      -250.41133360 eV
  energy  without entropy=     -250.41133360  energy(sigma->0) =     -250.41133360
  in kB       0.05963     0.16430     0.43589     0.00000    -0.00000    -0.00000
  external pressure =        0.22 kB  Pullay stress =        0.00 kB
 VOLUME and BASIS-vectors are now :
 -----------------------------------------------------------------------------
  energy-cutoff  :      600.00
  volume of cell :      801.60
      direct lattice vectors                 reciprocal lattice vectors
     5.171712168  6.359564392 -0.000000000     0.096679781  0.078621737 -0.041030127
    -5.171712168  6.359564392 -0.000000000    -0.096679781  0.078621737  0.041030127
     5.171712168 -0.000000000 12.186167394    -0.000000000  0.000000000  0.082060255
  length of vectors
     8.196991277  8.196991277 13.238175195     0.131193860  0.131193860  0.082060255

VASP's OUTCAR for S (P2/c), relaxed in r2SCAN+D3(BJ)
  FREE ENERGIE OF THE ION-ELECTRON SYSTEM (eV)
  ---------------------------------------------------
  free  energy   TOTEN  =      -259.33507036 eV
  energy  without entropy=     -259.33507036  energy(sigma->0) =     -259.33507036
 Edisp (eV)   -3.56146
  in kB      -0.13422    -0.00877    -0.26437     0.00000     0.00000     0.14124
  external pressure =       -0.14 kB  Pullay stress =        0.00 kB
 VOLUME and BASIS-vectors are now :
 -----------------------------------------------------------------------------
  energy-cutoff  :      600.00
  volume of cell :      821.12
      direct lattice vectors                 reciprocal lattice vectors
    -8.151945612 -0.000000000  0.010197936    -0.122604646  0.000000000  0.052324105
    -3.280373272 -0.000000000 -7.686495657    -0.000162664  0.000000000 -0.130028878
    -0.000000000-13.097412432  0.000000000     0.000000000 -0.076350959  0.000000000
  length of vectors
     8.151951991  8.357216300 13.097412432     0.133303080  0.130028979  0.076350959

VASP's OUTCAR for S (P2/c), relaxed in r2SCAN+D4
  FREE ENERGIE OF THE ION-ELECTRON SYSTEM (eV)
  ---------------------------------------------------
  free  energy   TOTEN  =      -258.97143355 eV
  energy  without entropy=     -258.97143355  energy(sigma->0) =     -258.97143355
  Edisp (eV):   -3.15445
  in kB      -0.07467    -0.04362    -0.15553     0.00000     0.00000     0.11780
  external pressure =       -0.09 kB  Pullay stress =        0.00 kB
 VOLUME and BASIS-vectors are now :
 -----------------------------------------------------------------------------
  energy-cutoff  :      600.00
  volume of cell :      831.42
      direct lattice vectors                 reciprocal lattice vectors
    -8.184485683 -0.000000000  0.014440193    -0.122090678  0.000000000  0.051979479
    -3.289512044 -0.000000000 -7.726486743    -0.000228178  0.000000000 -0.129327784
    -0.000000000-13.137792029  0.000000000     0.000000000 -0.076116291  0.000000000
  length of vectors
     8.184498421  8.397588158 13.137792029     0.132695139  0.129327985  0.076116291

VASP's OUTCAR for S (P2/c), relaxed in r2SCAN+rVV10
  FREE ENERGIE OF THE ION-ELECTRON SYSTEM (eV)
  ---------------------------------------------------
  free  energy   TOTEN  =      -250.28955968 eV
  energy  without entropy=     -250.28955968  energy(sigma->0) =     -250.28955968
  in kB      -0.28830    -0.34523     0.12753     0.00000     0.00000    -0.26600
  external pressure =       -0.17 kB  Pullay stress =        0.00 kB
 VOLUME and BASIS-vectors are now :
 -----------------------------------------------------------------------------
  energy-cutoff  :      600.00
  volume of cell :      814.42
      direct lattice vectors                 reciprocal lattice vectors
    -8.130219903 -0.000000000  0.004368972    -0.122969533  0.000000000  0.052793909
    -3.285318868 -0.000000000 -7.652286652    -0.000070208 -0.000000000 -0.130649751
     0.000000000-13.087420308  0.000000000     0.000000000 -0.076409252  0.000000000
  length of vectors
     8.130221077  8.327713436 13.087420308     0.133823402  0.130649770  0.076409252

VASP's OUTCAR for S8 gas, relaxed in r2SCAN+D3(BJ)
  FREE ENERGIE OF THE ION-ELECTRON SYSTEM (eV)
  ---------------------------------------------------
  free  energy   TOTEN  =       -63.84154648 eV
  energy  without entropy=      -63.84154648  energy(sigma->0) =      -63.84154648
 Edisp (eV)   -0.18893
  in kB      -0.01851    -0.01968    -0.01920    -0.00172    -0.00007    -0.00108
  external pressure =       -0.02 kB  Pullay stress =        0.00 kB
 VOLUME and BASIS-vectors are now :
 -----------------------------------------------------------------------------
  energy-cutoff  :      600.00
  volume of cell :     3505.40
      direct lattice vectors                 reciprocal lattice vectors
    14.259930000  0.000000000  0.000000000     0.070126571 -0.000000000 -0.000000000
     0.000000000 15.439530000 -0.000000000     0.000000000  0.064768811 -0.000000000
     0.000000000  0.000000000 15.921580000     0.000000000  0.000000000  0.062807837
  length of vectors
    14.259930000 15.439530000 15.921580000     0.070126571  0.064768811  0.062807837

VASP's OUTCAR for S8 gas, relaxed in r2SCAN+D4
  FREE ENERGIE OF THE ION-ELECTRON SYSTEM (eV)
  ---------------------------------------------------
  free  energy   TOTEN  =       -63.82436647 eV
  energy  without entropy=      -63.82436647  energy(sigma->0) =      -63.82436647
  Edisp (eV):   -0.17174
  in kB      -0.01836    -0.02013    -0.01969    -0.00193     0.00001    -0.00125
  external pressure =       -0.02 kB  Pullay stress =        0.00 kB
 VOLUME and BASIS-vectors are now :
 -----------------------------------------------------------------------------
  energy-cutoff  :      600.00
  volume of cell :     3505.40
      direct lattice vectors                 reciprocal lattice vectors
    14.259930000  0.000000000  0.000000000     0.070126571 -0.000000000 -0.000000000
     0.000000000 15.439530000 -0.000000000     0.000000000  0.064768811 -0.000000000
     0.000000000  0.000000000 15.921580000    -0.000000000  0.000000000  0.062807837
  length of vectors
    14.259930000 15.439530000 15.921580000     0.070126571  0.064768811  0.062807837

VASP's OUTCAR for S8 gas, relaxed in r2SCAN+rVV10
  FREE ENERGIE OF THE ION-ELECTRON SYSTEM (eV)
  ---------------------------------------------------
  free  energy   TOTEN  =       -61.58554130 eV
  energy  without entropy=      -61.58554130  energy(sigma->0) =      -61.58554130
  in kB      -0.01857    -0.02149    -0.01438    -0.00190    -0.00030     0.00097
  external pressure =       -0.02 kB  Pullay stress =        0.00 kB
 VOLUME and BASIS-vectors are now :
 -----------------------------------------------------------------------------
  energy-cutoff  :      600.00
  volume of cell :     3505.40
      direct lattice vectors                 reciprocal lattice vectors
    14.259930000  0.000000000 -0.000000000     0.070126571 -0.000000000 -0.000000000
     0.000000000 15.439530000  0.000000000    -0.000000000  0.064768811 -0.000000000
     0.000000000  0.000000000 15.921580000     0.000000000 -0.000000000  0.062807837
  length of vectors
    14.259930000 15.439530000 15.921580000     0.070126571  0.064768811  0.062807837
